# Searches of neighbouring compositions: Na2Li3In2Cu3Ag2Sn4S2O12

DFT here is VASP in r²SCAN+rVV10. “The potential” is a learned interatomic potential.

Na2Li3In2Cu3Sn4S2O12, as DFT relaxed it:
P1; a 5.383, b 5.420, c 13.258, α 97.7, β 93.9, γ 106.2
Na 0.193 0.534 0.587
Na 0.735 0.572 0.705
Li 0.259 0.116 0.705
Li 0.145 0.040 0.472
Li 0.252 0.626 0.835
In 0.785 0.660 0.954
In 0.293 0.175 0.958
Cu 0.064 0.234 0.265
Cu 0.710 0.734 0.184
Cu 0.805 0.213 0.100
Sn 0.756 0.111 0.820
Sn 0.656 0.454 0.454
Sn 0.689 0.016 0.579
Sn 0.401 0.829 0.304
S 0.072 0.981 0.110
S 0.915 0.573 0.305
O 0.495 0.870 0.697
O 0.449 0.732 0.456
O 0.903 0.756 0.562
O 0.515 0.355 0.833
O 0.535 0.907 0.920
O 0.953 0.255 0.700
O 0.879 0.212 0.474
O 0.600 0.433 0.061
O 0.460 0.266 0.571
O 0.001 0.877 0.843
O 0.029 0.399 0.920
O 0.349 0.180 0.360
Na has 6 O at 2.26–2.46 Å; Li has 4 O at 1.92–2.31 Å; In has 6 S/O at 2.11–2.61 Å; Cu has 2 or 3 S/O at 1.93–2.39 Å; Sn has 3 or 6 S/O at 2.02–2.60 Å; Cu–Cu contacts of 2.48 Å; Cu–Sn contacts of 2.48 Å.

The relaxation of Na2Li3In2Cu3Sn4S2O12 on the coarser k-mesh, printed by the script:
step   energy/eV  volume/Å³  force/(eV/Å)  pressure/GPa  cycles
   1  -320.62479     365.21        0.4259         1.269      14
   2  -320.58289    357.951        0.4217         3.025      17
   3  -320.69359    365.692        0.0863          0.05      15
   4  -320.69533    365.408        0.0585         0.085      16
   5  -320.69612    365.691        0.0449         0.129      18
   6  -320.69595    365.452        0.0433         0.151      17
   7  -320.69671    365.768         0.011         -0.06      19

VASP's OSZICAR for Na2Li3In2Cu3Sn4S2O12, on the final 5×5×2 k-mesh:
       N       E                     dE             d eps       ncg     rms          rms(c)
DAV:   1    -0.321078474940E+03   -0.32108E+03   -0.60112E+00 13960   0.491E+01    0.881E+00
DAV:   2    -0.320837521428E+03    0.24095E+00   -0.50826E+00 13344   0.425E+01    0.581E+00
DAV:   3    -0.320647941795E+03    0.18958E+00   -0.13955E+00 13472   0.155E+01    0.255E+00
DAV:   4    -0.320682590853E+03   -0.34649E-01   -0.45537E-01 14424   0.627E+00    0.247E+00
DAV:   5    -0.320697973572E+03   -0.15383E-01   -0.16123E-01 14792   0.290E+00    0.223E+00
DAV:   6    -0.320701552502E+03   -0.35789E-02   -0.28144E-02 14928   0.153E+00    0.127E+00
DAV:   7    -0.320704183038E+03   -0.26305E-02   -0.27304E-02 13624   0.219E+00    0.718E-01
DAV:   8    -0.320702381502E+03    0.18015E-02   -0.72390E-03 13304   0.121E+00    0.492E-01
DAV:   9    -0.320702441374E+03   -0.59872E-04   -0.38484E-03 12864   0.501E-01    0.291E-01
DAV:  10    -0.320702417150E+03    0.24224E-04   -0.74704E-04 10944   0.266E-01    0.232E-01
DAV:  11    -0.320702353556E+03    0.63594E-04   -0.30024E-04 10384   0.185E-01    0.113E-01
DAV:  12    -0.320702361591E+03   -0.80351E-05   -0.12619E-04  9240   0.115E-01    0.972E-02
DAV:  13    -0.320702344055E+03    0.17536E-04   -0.53259E-05  7296   0.850E-02    0.464E-02
DAV:  14    -0.320702342032E+03    0.20238E-05   -0.13548E-05  6520   0.708E-02
   1 F= -.32070234E+03 E0= -.32070234E+03  d E =-.469761E-11

The lowest states of the two searches for Na2Li3InCu4Ag2Sn4S2O12, in the potential:
group  atoms  Å³/atom  meV/atom
P1        60    14.25       0.0
P1        60    14.15       0.1
P1        60    14.37       4.3
P1        60    14.18       4.3
P1        30    14.30       4.4
P1        30    14.20       7.1
P1        60    14.07      39.3
P1        60    14.12      39.3
P1        60    14.03      39.5
P1        60    14.24      42.8
P1        60    14.25      43.0
P1        60    14.18      43.2

The lowest of them:
P1; a 8.055, b 11.127, c 11.249, α 66.1, β 87.8, γ 69.2
Na 0.759 0.765 0.312
Na 0.791 0.701 0.739
Na 0.261 0.268 0.313
Na 0.289 0.210 0.747
Li 0.908 0.314 0.766
Li 0.327 0.703 0.366
Li 0.426 0.835 0.768
Li 0.106 0.603 0.320
Li 0.250 0.747 0.695
Li 0.818 0.205 0.362
In 0.989 0.830 0.889
In 0.472 0.358 0.898
Cu 0.090 0.393 0.927
Cu 0.896 0.051 0.137
Cu 0.618 0.078 0.274
Cu 0.223 0.956 0.001
Cu 0.603 0.895 0.922
Cu 0.378 0.554 0.141
Cu 0.708 0.462 0.021
Cu 0.702 0.174 0.799
Ag 0.666 0.591 0.187
Ag 0.551 0.086 0.037
Ag 0.207 0.109 0.132
Ag 0.996 0.586 0.063
Sn 0.445 0.897 0.478
Sn 0.118 0.560 0.596
Sn 0.956 0.891 0.475
Sn 0.606 0.566 0.595
Sn 0.949 0.397 0.479
Sn 0.617 0.061 0.590
Sn 0.460 0.393 0.477
Sn 0.101 0.069 0.593
S 0.938 0.051 0.949
S 0.488 0.864 0.100
S 0.428 0.571 0.949
S 0.982 0.351 0.108
O 0.400 0.059 0.303
O 0.713 0.904 0.773
O 0.508 0.724 0.661
O 0.882 0.524 0.595
O 0.693 0.906 0.513
O 0.040 0.735 0.409
O 0.857 0.058 0.297
O 0.664 0.403 0.770
O 0.044 0.719 0.653
O 0.872 0.044 0.553
O 0.683 0.435 0.491
O 0.526 0.740 0.419
O 0.913 0.554 0.302
O 0.213 0.412 0.782
O 0.030 0.222 0.660
O 0.381 0.023 0.592
O 0.191 0.418 0.508
O 0.539 0.239 0.412
O 0.352 0.559 0.302
O 0.171 0.895 0.762
O 0.538 0.215 0.656
O 0.373 0.545 0.558
O 0.184 0.925 0.497
O 0.022 0.240 0.418
Na has 4 S/O at 2.23–2.90 Å; Li has 2 to 4 O at 1.86–2.27 Å; In has 3 S/O at 2.11–2.71 Å; Cu has 2 S/O at 1.83–2.20 Å; Ag has 1 to 3 S/O at 2.23–3.01 Å; Sn has 6 O at 1.99–2.22 Å; Cu–Ag contacts of 2.60 Å; In–Ag contacts of 2.61–2.62 Å.

The lowest of them:
P1; a 5.317, b 8.296, c 9.739, α 106.2, β 97.8, γ 93.4
Na 0.106 0.715 0.334
Na 0.531 0.690 0.170
Li 0.310 0.312 0.268
Li 0.472 0.047 0.381
Li 0.874 0.031 0.893
In 0.799 0.681 0.870
Cu 0.734 0.314 0.989
Cu 0.849 0.402 0.427
Cu 0.095 0.207 0.578
Ag 0.347 0.531 0.617
Ag 0.305 0.427 0.855
Ag 0.688 0.328 0.695
Sn 0.367 0.004 0.064
Sn 0.319 0.951 0.731
Sn 0.771 0.870 0.557
Sn 0.916 0.041 0.233
S 0.016 0.525 0.036
S 0.567 0.577 0.408
O 0.072 0.152 0.097
O 0.500 0.121 0.920
O 0.103 0.248 0.400
O 0.680 0.865 0.051
O 0.648 0.833 0.740
O 0.488 0.032 0.580
O 0.789 0.912 0.364
O 0.595 0.166 0.240
O 0.010 0.085 0.706
O 0.147 0.854 0.880
O 0.101 0.763 0.576
O 0.228 0.907 0.216
Na has 5 S/O at 2.27–2.94 Å; Li has 4 or 5 S/O at 1.96–2.46 Å; In has 4 S/O at 2.14–2.54 Å; Cu has 2 S/O at 1.86–2.18 Å; Ag has 1 to 3 S/O at 2.48–3.44 Å; Sn has 6 S/O at 2.01–2.55 Å; Ag–Ag contacts of 2.72–2.73 Å.

The lowest states of the two searches for Na2Li3In2Cu3Sn4S2O12, in the potential:
group  atoms  Å³/atom  meV/atom
P1        28    13.04       0.0
P1        56    13.32      16.8
P1        56    13.30      16.8
P1        56    13.27      17.1
P1        56    13.36      17.4
P1        56    13.43      18.3
P1        56    13.41      72.3
P1        56    13.70      73.2
P1        56    13.71      73.9
P1        56    13.71      74.4
P1        56    13.62      74.6
P1        56    13.36      75.1

The lowest of them:
P1; a 5.372, b 5.408, c 13.269, α 97.6, β 93.6, γ 106.0
Na 0.196 0.538 0.588
Na 0.736 0.572 0.705
Li 0.262 0.119 0.705
Li 0.151 0.050 0.473
Li 0.249 0.623 0.837
In 0.779 0.658 0.954
In 0.287 0.171 0.957
Cu 0.079 0.239 0.263
Cu 0.692 0.716 0.183
Cu 0.802 0.214 0.097
Sn 0.753 0.109 0.820
Sn 0.663 0.456 0.455
Sn 0.693 0.017 0.579
Sn 0.402 0.831 0.307
S 0.067 0.975 0.108
S 0.920 0.578 0.307
O 0.497 0.873 0.697
O 0.456 0.734 0.457
O 0.903 0.756 0.562
O 0.513 0.353 0.834
O 0.530 0.904 0.918
O 0.952 0.251 0.701
O 0.884 0.215 0.476
O 0.590 0.430 0.058
O 0.465 0.268 0.571
O 0.996 0.876 0.844
O 0.023 0.395 0.919
O 0.360 0.184 0.362
Na has 6 O at 2.25–2.47 Å; Li has 3 or 4 O at 1.89–2.30 Å; In has 6 S/O at 2.09–2.59 Å; Cu has 2 or 3 S/O at 1.94–2.47 Å; Sn has 3 or 6 S/O at 2.01–2.57 Å; Cu–Sn contacts of 2.47 Å.

The lowest states of the two searches for Na2Li3In2CuSn4S2O12, in the potential:
group  atoms  Å³/atom  meV/atom
P1        52    13.79       0.0
P1        52    13.75       3.3
P1        52    13.68       6.8
P1        52    13.81       6.8
P1        52    13.74       7.2
P1        52    12.67       7.3
P1        52    13.77       7.3
P1        52    12.59       7.4
P1        52    12.63       7.9
P1        52    12.65       8.5
P1        52    12.63       9.0
P1        52    12.65      12.4

The lowest of them:
P1; a 6.328, b 8.343, c 14.663, α 85.0, β 82.3, γ 69.3
Na 0.935 0.804 0.877
Na 0.426 0.314 0.393
Na 0.571 0.189 0.950
Na 0.359 0.354 0.155
Li 0.307 0.188 0.614
Li 0.310 0.459 0.706
Li 0.846 0.703 0.103
Li 0.012 0.719 0.348
Li 0.582 0.571 0.139
Li 0.965 0.008 0.660
In 0.662 0.552 0.925
In 0.779 0.472 0.710
In 0.159 0.053 0.424
In 0.261 0.971 0.206
Cu 0.995 0.740 0.554
Cu 0.749 0.981 0.207
Sn 0.417 0.842 0.773
Sn 0.074 0.196 0.837
Sn 0.478 0.770 0.566
Sn 0.324 0.902 0.989
Sn 0.893 0.339 0.274
Sn 0.553 0.691 0.341
Sn 0.966 0.266 0.061
Sn 0.831 0.403 0.491
S 0.115 0.421 0.931
S 0.672 0.268 0.622
S 0.609 0.920 0.425
S 0.186 0.750 0.123
O 0.734 0.339 0.840
O 0.822 0.600 0.572
O 0.405 0.031 0.865
O 0.412 0.649 0.690
O 0.328 0.727 0.898
O 0.738 0.683 0.792
O 0.488 0.948 0.648
O 0.078 0.987 0.774
O 0.145 0.895 0.547
O 0.653 0.761 0.004
O 0.127 0.326 0.718
O 0.994 0.078 0.969
O 0.215 0.840 0.339
O 0.304 0.101 0.075
O 0.897 0.533 0.357
O 0.888 0.147 0.190
O 0.822 0.228 0.399
O 0.223 0.185 0.285
O 0.958 0.448 0.150
O 0.554 0.487 0.274
O 0.637 0.393 0.046
O 0.157 0.261 0.497
O 0.615 0.811 0.216
O 0.504 0.581 0.471
Na has 5 or 6 S/O at 2.27–3.11 Å; Li has 3 or 4 S/O at 1.86–2.67 Å; In has 6 S/O at 2.12–2.69 Å; Cu has 2 O at 1.84–1.88 Å; Sn has 6 S/O at 2.00–2.53 Å.

The lowest states of the two searches for Na2Li3In2Cu3Ag2Sn4S2O14, in the potential:
group  atoms  Å³/atom  meV/atom
P1        64    13.73       0.0
P1        64    13.77       1.1
P1        64    13.77       1.5
P1        64    13.23       1.6
P1        32    13.21       2.6
P1        64    13.23       2.7
P1        32    13.51       4.1
P1        32    13.54       4.5
P1        64    13.47       6.3
P1        32    13.44      11.1
P1        64    13.22      11.7
P1        64    13.45      11.7

The lowest of them:
P1; a 8.238, b 8.598, c 14.151, α 81.7, β 78.7, γ 63.6
Na 0.521 0.110 0.032
Na 0.714 0.394 0.257
Na 0.051 0.670 0.533
Na 0.297 0.669 0.723
Li 0.026 0.517 0.832
Li 0.947 0.198 0.820
Li 0.463 0.455 0.100
Li 0.624 0.021 0.285
Li 0.346 0.090 0.434
Li 0.400 0.727 0.317
In 0.085 0.475 0.104
In 0.178 0.783 0.163
In 0.592 0.982 0.601
In 0.673 0.288 0.660
Cu 0.385 0.197 0.829
Cu 0.727 0.604 0.972
Cu 0.669 0.792 0.149
Cu 0.892 0.692 0.333
Cu 0.079 0.007 0.616
Cu 0.164 0.295 0.644
Ag 0.429 0.487 0.909
Ag 0.396 0.863 0.887
Ag 0.926 0.032 0.409
Ag 0.981 0.341 0.462
Sn 0.984 0.832 0.970
Sn 0.029 0.143 0.039
Sn 0.740 0.596 0.714
Sn 0.300 0.406 0.288
Sn 0.475 0.350 0.470
Sn 0.543 0.653 0.523
Sn 0.240 0.093 0.221
Sn 0.808 0.905 0.787
S 0.192 0.321 0.946
S 0.731 0.345 0.992
S 0.692 0.842 0.440
S 0.239 0.875 0.491
O 0.856 0.681 0.050
O 0.589 0.464 0.766
O 0.066 0.591 0.232
O 0.045 0.726 0.837
O 0.431 0.482 0.593
O 0.342 0.287 0.159
O 0.588 0.519 0.406
O 0.982 0.407 0.743
O 0.233 0.500 0.419
O 0.411 0.568 0.214
O 0.779 0.476 0.582
O 0.684 0.731 0.837
O 0.216 0.642 0.032
O 0.001 0.276 0.162
O 0.359 0.187 0.547
O 0.129 0.929 0.282
O 0.571 0.096 0.730
O 0.540 0.236 0.339
O 0.938 0.957 0.098
O 0.841 0.785 0.662
O 0.105 0.000 0.917
O 0.492 0.917 0.245
O 0.748 0.991 0.918
O 0.903 0.087 0.723
O 0.272 0.981 0.092
O 0.188 0.230 0.339
O 0.706 0.165 0.529
O 0.513 0.776 0.650
Na has 3 or 4 S/O at 2.17–2.90 Å; Li has 3 to 5 S/O at 1.85–2.81 Å; In has 6 S/O at 2.09–2.56 Å; Cu has 2 or 3 S/O at 1.82–2.19 Å; Ag has 2 or 4 S/O at 2.13–2.97 Å; Sn has 6 S/O at 1.99–2.54 Å.
